# A search for the first reaction for S1: Zn3Ag2As2O9

Its self-consistent runs, the preliminary ones and those for corrections included. Energies and band edges depend on the cutoff and k-points, and different programs and functionals share no zero
| Program | Functional | Cutoff (eV) | Cell | Å³/atom | k-points | Energy (eV) | Pressure (GPa) | Largest force (eV/Å) |
| --- | --- | --- | --- | --- | --- | --- | --- | --- |
| VASP | r2scan+rvv10 (spin) | 500 | Ag6As2O8 | 14.515 | 4 | −199.39619 |  | 0.0797 |
| VASP | r2scan+rvv10 | 600 | Ag6As2O8 | 14.196 | 4 | −199.52522 | 0.134 | 0.0047 |
| VASP | r2scan+rvv10 | 600 | Ag6As2O8 | 14.210 | 6 | −199.52574 | 0.003 | 0.0017 |
| VASP | r2scan+rvv10 (spin) | 500 | Ag6As2O8 | 14.210 | 8 | −199.41858 |  | 0.0093 |
| VASP | r2scan+rvv10 | 500 | Ag6As2O8 | 14.210 | 8 | −199.41859 |  | 0.0124 |
| VASP | r2scan+rvv10 (spin) | 500 | Ag6As2O8 | 14.210 | 12 | −199.41859 |  | 0.0127 |
| VASP | r2scan+rvv10 (spin) | 500 | Ag12As4O16 | 14.210 | 6 | −398.84770 |  | 0.0114 |
| VASP | r2scan+rvv10 | 600 | Ag6As2O8 | 14.210 | 19 | −199.52920 | −0.017 | 0.0197 |
| VASP | r2scan+rvv10 (spin) | 500 | Zn14As4O24 | 10.657 | 6 | −382.31754 |  | 0.1381 |
| VASP | r2scan+rvv10 | 600 | Zn14As4O24 | 10.598 | 4 | −382.26861 | 0.035 | 0.0148 |
| VASP | r2scan+rvv10 | 600 | Zn14As4O24 | 10.598 | 15 | −382.29069 | −0.012 | 0.0135 |
| VASP | r2scan+rvv10 (spin) | 500 | Zn12As8O32 | 12.396 | 6 | −481.56793 |  | 0.1801 |
| VASP | r2scan+rvv10 | 600 | Zn12As8O32 | 12.153 | 4 | −481.65934 | 0.013 | 0.0164 |
| VASP | r2scan+rvv10 | 600 | Zn12As8O32 | 12.153 | 14 | −481.66841 | 0.003 | 0.0172 |
| VASP | r2scan+rvv10 (spin) | 500 | Ag4O4 | 13.552 | 18 | −99.57934 |  | 0.1103 |
| VASP | r2scan+rvv10 | 600 | Ag4O4 | 13.213 | 18 | −99.66036 | 0.029 | 0.0141 |
| VASP | r2scan+rvv10 | 600 | Ag4O4 | 13.213 | 82 | −99.67555 | 0.004 | 0.0161 |
| VASP | r2scan+rvv10 | 600 | Ag4O4 | 13.213 | 56 | −99.67621 | −0.002 | 0.0181 |
| VASP | r2scan+rvv10 (spin) | 500 | Ag8O8 | 13.452 | 6 | −199.15642 |  | 0.1391 |
| VASP | r2scan+rvv10 | 600 | Ag8O8 | 13.145 | 6 | −199.32235 | 0.069 | 0.0149 |
| VASP | r2scan+rvv10 | 600 | Ag8O8 | 13.145 | 24 | −199.31493 | 0.075 | 0.0135 |
| VASP | r2scan+rvv10 | 600 | Ag8O8 | 13.145 | 20 | −199.31515 | 0.068 | 0.0143 |
| VASP | r2scan+rvv10 (spin) | 500 | Ag6O8 | 13.051 | 15 | −160.50502 |  | 0.1811 |
| VASP | r2scan+rvv10 (spin) | 600 | Ag6O8 | 12.733 | 20 | −160.64117 | 0.103 | 0.0312 |
| VASP | r2scan+rvv10 | 500 | Ag6O8 | 12.733 | 33 | −160.52999 |  | 0.0702 |
| VASP | r2scan+rvv10 (spin) | 500 | Ag6O8 | 12.733 | 33 | −160.54805 |  | 0.0544 |
| VASP | r2scan+rvv10 (spin) | 500 | Ag6O8 | 12.733 | 33 | −160.52999 |  | 0.0704 |
| VASP | r2scan+rvv10 (spin) | 500 | Ag6O8 | 12.733 | 33 | −160.52999 |  | 0.0706 |
| VASP | r2scan+rvv10 (spin) | 500 | Ag6O8 | 12.733 | 33 | −160.54805 |  | 0.0535 |
| VASP | r2scan+rvv10 (spin) | 600 | Ag6O8 | 12.733 | 90 | −160.63341 | 0.076 | 0.0470 |
| VASP | r2scan+rvv10 (spin) | 500 | Ag4As2O8 | 13.690 | 8 | −161.07445 |  | 0.0963 |
| VASP | r2scan+rvv10 (spin) | 600 | Ag4As2O8 | 13.191 | 12 | −161.23318 | 0.057 | 0.0116 |
| VASP | r2scan+rvv10 | 500 | Ag4As2O8 | 13.191 | 24 | −161.04815 |  | 0.1338 |
| VASP | r2scan+rvv10 (spin) | 500 | Ag4As2O8 | 13.191 | 24 | −161.16409 |  | 0.0135 |
| VASP | r2scan+rvv10 (spin) | 500 | Ag4As2O8 | 13.191 | 24 | −161.13302 |  | 0.0438 |
| VASP | r2scan+rvv10 (spin) | 500 | Ag4As2O8 | 13.191 | 24 | −161.05106 |  | 0.1012 |
| VASP | r2scan+rvv10 (spin) | 500 | Ag4As2O8 | 13.191 | 24 | −161.05558 |  | 0.0791 |
| VASP | r2scan+rvv10 (spin) | 600 | Ag4As2O8 | 13.191 | 51 | −161.22550 | 0.002 | 0.0099 |
| VASP | r2scan+rvv10 (spin) | 500 | Zn16As8O36 | 12.069 | 5 | −552.01612 |  | 0.4386 |
| VASP | r2scan+rvv10 | 600 | Zn16As8O36 | 11.806 | 4 | −552.16729 | −0.113 | 0.0304 |
| VASP | r2scan+rvv10 | 600 | Zn16As8O36 | 11.806 | 14 | −552.17937 | −0.109 | 0.0305 |
